# Powder patterns and thermal motion: Li20Zr2Ti, polymorph F3

DFT here is VASP in r²SCAN+rVV10.

Li20Zr2Ti is treated as an alloy, with no charges.

Conventional cell of polymorph F3 at 300 K, from DFT's static cell and the learned potential's expansion by zero-point and thermal motion together
Polymorph F3's values are those of ordering F3-1 (P1, 46 atoms) alone. It stands for 97% of the weight at 300 K, which is its own and that of any other orderings that weren't calculated and are assigned to it. It is periodic, so disorder among the sites isn't included.
| Space group | a (Å) | b | c | α (°) | β | γ |
| --- | --- | --- | --- | --- | --- | --- |
| P1 | 3.036 | 5.931 | 56.065 | 90.5 | 90.2 | 104.0 |

Its highest X-ray peaks from 2θ = 3.1° to 70°, simulated for a wavelength of 1.5406 Å and lines 0.12° wide, each given by the reflection that adds the most at its top
| h k l | d (Å) | 2θ (°) | Peak's height (highest = 100) |
| --- | --- | --- | --- |
| 0 0 2 | 28.031 | 3.15 | 100 |
| 0 0 3 | 18.687 | 4.72 | 33 |
| 0 0 4 | 14.015 | 6.30 | 12 |
| 0 0 5 | 11.212 | 7.88 | 4 |
| 0 0 23 | 2.437 | 36.85 | 1 |
| 1 0 14 | 2.366 | 38.00 | 2 |

Mean square displacements in F3 at 300 K, in the learned potential (Å²)
| Li | Ti | Zr |
| --- | --- | --- |
| 0.0389 | 0.0111 | 0.0106 |

Limits and warnings
Texture, absorption, anomalous scattering and diffuse scattering are left out.
The peaks' angles have no error bar, since the learned potential's relaxed structure is too far from DFT's for their lines to be compared.
Each ordering is periodic, so lines that come only from its order would be weaker, broader or absent in a disordered sample.
For these phonons DFT's structure of F3 was relaxed afresh in the learned potential, which changed it by −1.8% in volume and up to 0.78 Å in an atom's place. Only the thermal motion and expansion come from the result, which can differ from the search's structure too.
In F3 40% of the rms force at 600 K isn't harmonic, so its values at that temperature and above are rough.
